# Inelastic neutron scattering: Zn4HI7, polymorph S2

The nominal charges in Zn4HI7 are Zn +2, H -1 and I -1.

Inelastic neutron scattering of polymorph S2: peaks of a powder's coherent one-phonon spectrum at 20 K, from the learned potential's phonons, averaged over Q from 2 to 10 1/Å
A peak is a bin, 1.30 meV wide, that stands over three combined standard errors above the dip between it and any higher one. The search starts after the first bin that lies wholly above 0.1 THz, and at most the ten highest are listed.
| Energy (meV) | THz | S (fm² per meV and atom) | Standard error of S over ten batches of directions |
| --- | --- | --- | --- |
| 5.9 | 1.42 | 0.3523 | ±0.0069 |
| 15.0 | 3.63 | 0.0547 | ±0.0013 |
| 22.8 | 5.52 | 0.0814 | ±0.0014 |
| 46.3 | 11.20 | 0.0177 | ±0.0007 |
| 63.3 | 15.29 | 0.0065 | ±0.0005 |
| 146.7 | 35.48 | 0.0224 | ±0.0007 |
| 201.5 | 48.72 | 0.0037 | ±0.0003 |
| 221.1 | 53.45 | 0.0073 | ±0.0005 |

Limits and warnings
The bars cover the sampling alone. Incoherent scattering, absorption, scattering by several phonons and the modes' widths are left out, as is which Q and E an instrument can reach.
With the force constants interpolated between the supercell's own wave vectors, S2 has imaginary modes down to 0.16i THz, which are left out of any sum that meets them. At q = (−1/5, 0, −1/5) in the conventional cell's reciprocal axes, interpolation gives 0.16i THz, and a supercell that holds that wave vector gives 0.43 THz. So that mode is an artefact of the interpolation.
In S2 43% of the rms force at 600 K isn't harmonic, so its values at that temperature and above are rough.
No separate long-range electric term is added to the phonons, so the splitting of longitudinal from transverse optical modes is missing at Γ and rough near it.
Ordinary hydrogen scatters mostly incoherently, so a measured spectrum would follow its own motion instead.

Wall time and hardware
The phonons, the pair distributions and the neutron spectra together, in the learned potential, for S2 (24 atoms in the cell): 10 s on one H100 and 20 CPU cores, both shared with up to five other calculations.
